# Searches of neighbouring compositions: Ba2AuF7

DFT here is VASP in r²SCAN+rVV10. “The potential” is a learned interatomic potential.

BaAuF5, as DFT relaxed it:
Pbcn; a 4.423, b 7.671, c 13.182, α 90.0, β 90.0, γ 90.0
Ba 4c 0.000 0.618 0.750
Au 4a 0.000 0.000 0.000
F 8d 0.344 0.139 0.958
F 4c 0.000 0.282 0.750
F 8d 0.951 0.057 0.358
Ba has 9 F at 2.54–2.88 Å; Au has 4 F at 1.94 Å.

The relaxation of BaAuF5 on the coarser k-mesh, printed by the script:
step   energy/eV  volume/Å³  force/(eV/Å)  pressure/GPa  cycles
   1  -435.10917     447.62        0.4239         1.451       9
   2  -435.10059    438.712        0.4169         2.202      13
   3  -435.16642    447.371        0.0399         -0.36      17
   4  -435.17523    447.217         0.026        -0.026      12

VASP's OSZICAR for BaAuF5, on the final 5×3×2 k-mesh:
       N       E                     dE             d eps       ncg     rms          rms(c)
DAV:   1    -0.435238945777E+03   -0.43524E+03   -0.63907E+00  6696   0.206E+01    0.118E+01
DAV:   2    -0.435174954019E+03    0.63992E-01   -0.81950E-01  6580   0.107E+01    0.643E+00
DAV:   3    -0.435178253884E+03   -0.32999E-02   -0.17184E-01  7424   0.271E+00    0.225E+00
DAV:   4    -0.435178820641E+03   -0.56676E-03   -0.25503E-02  7340   0.140E+00    0.349E-01
DAV:   5    -0.435178442428E+03    0.37821E-03   -0.37480E-03  7320   0.815E-01    0.273E-01
DAV:   6    -0.435178441663E+03    0.76466E-06   -0.66700E-04  7308   0.210E-01    0.887E-02
DAV:   7    -0.435178463436E+03   -0.21772E-04   -0.68428E-05  5152   0.103E-01    0.388E-02
DAV:   8    -0.435178476835E+03   -0.13399E-04   -0.31622E-05  3880   0.398E-02    0.147E-02
DAV:   9    -0.435178480239E+03   -0.34041E-05   -0.76647E-06  3232   0.288E-02
   1 F= -.43517848E+03 E0= -.43517848E+03  d E =-.397211E-33

Ba3AuF9, as DFT relaxed it:
P4/m; a 6.284, b 6.284, c 11.438, α 90.0, β 90.0, γ 90.0
Ba 2h 0.500 0.500 0.225
Ba 2g 0.000 0.000 0.726
Ba 2f 0.000 0.500 0.500
Au 2e 0.000 0.500 0.000
F 8l 0.262 0.728 0.639
F 8l 0.121 0.323 0.121
F 1c 0.500 0.500 0.000
F 1b 0.000 0.000 0.500
Ba has 9 or 10 F at 2.57–3.14 Å; Au has 4 F at 1.93 Å.

The relaxation of Ba3AuF9 on the coarser k-mesh, printed by the script:
step   energy/eV  volume/Å³  force/(eV/Å)  pressure/GPa  cycles
   1  -399.83619    449.333        0.4039         0.906       8
   2  -399.82034    458.375        0.4054        -0.206      14
   3  -399.86707    451.708        0.0348        -0.051      14

VASP's OSZICAR for Ba3AuF9, on the final 4×4×2 k-mesh:
       N       E                     dE             d eps       ncg     rms          rms(c)
DAV:   1    -0.399915097982E+03   -0.39992E+03   -0.57349E+00  5384   0.164E+01    0.925E+00
DAV:   2    -0.399880596112E+03    0.34502E-01   -0.50187E-01  6160   0.691E+00    0.478E+00
DAV:   3    -0.399870148137E+03    0.10448E-01   -0.12691E-01  6312   0.205E+00    0.139E+00
DAV:   4    -0.399867669877E+03    0.24783E-02   -0.27305E-02  6424   0.132E+00    0.472E-01
DAV:   5    -0.399867340159E+03    0.32972E-03   -0.23240E-03  5968   0.324E-01    0.128E-01
DAV:   6    -0.399867103451E+03    0.23671E-03   -0.10160E-03  6184   0.178E-01    0.340E-02
DAV:   7    -0.399867061759E+03    0.41692E-04   -0.17399E-04  5664   0.103E-01    0.296E-02
DAV:   8    -0.399866994384E+03    0.67375E-04   -0.67807E-05  4976   0.853E-02    0.166E-02
DAV:   9    -0.399866971959E+03    0.22425E-04   -0.71779E-05  4968   0.670E-02    0.905E-03
DAV:  10    -0.399866975498E+03   -0.35388E-05   -0.43325E-05  4040   0.367E-02
   1 F= -.39986698E+03 E0= -.39986698E+03  d E =-.405029E-27

Ba3Au2F12, as DFT relaxed it:
Cc; a 33.157, b 4.408, c 7.700, α 90.0, β 103.0, γ 90.0
Ba 4a 0.372 0.230 0.719
Ba 4a 0.280 0.759 0.460
Ba 4a 0.075 0.750 0.024
Au 4a 0.473 0.737 0.043
Au 4a 0.177 0.256 0.241
F 4a 0.235 0.308 0.241
F 4a 0.160 0.599 0.085
F 4a 0.075 0.250 0.858
F 4a 0.194 0.915 0.399
F 4a 0.490 0.396 0.915
F 4a 0.119 0.204 0.241
F 4a 0.363 0.266 0.043
F 4a 0.031 0.287 0.154
F 4a 0.456 0.932 0.672
F 4a 0.326 0.771 0.839
F 4a 0.288 0.742 0.135
F 4a 0.415 0.307 0.429
Ba has 9 or 10 F at 2.54–3.04 Å; Au has 4 F at 1.93–1.94 Å.

The relaxation of Ba3Au2F12 on the coarser k-mesh, printed by the script:
step   energy/eV  volume/Å³  force/(eV/Å)  pressure/GPa  cycles
   1  -526.10342    549.488        0.4397         1.277       8
   2  -526.09471    538.559        0.4344         2.128      13
   3  -526.17609    546.878        0.0585        -0.019      13
   4  -526.18209    548.273        0.0272         0.033      13

VASP's OSZICAR for Ba3Au2F12, on the final 5×3×2 k-mesh:
       N       E                     dE             d eps       ncg     rms          rms(c)
DAV:   1    -0.526221334716E+03   -0.52622E+03   -0.77036E+00 10552   0.173E+01    0.949E+00
DAV:   2    -0.526193393585E+03    0.27941E-01   -0.46753E-01 10768   0.581E+00    0.507E+00
DAV:   3    -0.526182914601E+03    0.10479E-01   -0.13038E-01 11584   0.208E+00    0.189E+00
DAV:   4    -0.526182627049E+03    0.28755E-03   -0.24468E-02 11408   0.102E+00    0.414E-01
DAV:   5    -0.526181760269E+03    0.86678E-03   -0.27637E-03 11408   0.457E-01    0.158E-01
DAV:   6    -0.526181766446E+03   -0.61770E-05   -0.13870E-03 11384   0.204E-01    0.624E-02
DAV:   7    -0.526181762581E+03    0.38651E-05   -0.15141E-04  9520   0.814E-02    0.213E-02
DAV:   8    -0.526181770017E+03   -0.74358E-05   -0.10528E-05  5080   0.308E-02
   1 F= -.52618177E+03 E0= -.52618177E+03  d E =-.407536E-15

AuF3, as DFT relaxed it:
P6122; a 4.983, b 4.983, c 16.605, α 90.0, β 90.0, γ 120.0
Au 6b 0.766 0.531 0.750
F 12c 0.778 0.457 0.162
F 6a 0.141 0.000 0.000
Au has 4 F at 1.90–2.01 Å.

The relaxation of AuF3 on the coarser k-mesh, printed by the script:
step   energy/eV  volume/Å³  force/(eV/Å)  pressure/GPa  cycles
   1  -374.31084    374.243        0.1617        -1.473       9
   2  -374.35379    366.797         0.162        -0.895      27
   3  -374.38723    357.555         0.033        -0.266      15
   4  -374.38253    350.825        0.0159         0.442      18
   5     -374.39    354.488        0.0097         0.192      13
   6  -374.39096     357.02        0.0045        -0.075      12

VASP's OSZICAR for AuF3, on the final 5×5×2 k-mesh:
       N       E                     dE             d eps       ncg     rms          rms(c)
DAV:   1    -0.374395623519E+03   -0.37440E+03   -0.48688E+00  4976   0.197E+01    0.104E+01
DAV:   2    -0.374388504942E+03    0.71186E-02   -0.26146E-01  5840   0.575E+00    0.554E+00
DAV:   3    -0.374394169315E+03   -0.56644E-02   -0.30077E-02  5816   0.156E+00    0.145E+00
DAV:   4    -0.374394674337E+03   -0.50502E-03   -0.24655E-03  5920   0.628E-01    0.203E-01
DAV:   5    -0.374394710475E+03   -0.36138E-04   -0.37213E-04  5952   0.206E-01    0.850E-02
DAV:   6    -0.374394739791E+03   -0.29315E-04   -0.13011E-04  4904   0.892E-02    0.565E-02
DAV:   7    -0.374394747708E+03   -0.79171E-05   -0.12106E-05  2312   0.645E-02    0.219E-02
DAV:   8    -0.374394749766E+03   -0.20584E-05   -0.59378E-06  2024   0.271E-02
   1 F= -.37439475E+03 E0= -.37439475E+03  d E =-.135299E-15

The lowest states of the two searches for Ba3Au2F12, in the potential:
group  atoms  Å³/atom  meV/atom
Cc        34    16.16       0.0
Pm        34    15.73       1.5
Ama2      34    15.69       1.9
P1        34    16.25       4.4
P-1       17    16.16       7.1
P-1       17    16.16       7.1
P1        34    16.26       7.2
C2        17    16.29       9.6
P-1       17    15.56       9.8
P-1       34    16.61      11.9
C2        17    15.45      15.0
P1        17    16.34      15.0

The lowest of them:
Cc; a 33.327, b 4.416, c 7.658, α 90.0, β 102.8, γ 90.0
Ba 4a 0.629 0.231 0.284
Ba 4a 0.719 0.757 0.537
Ba 4a 0.925 0.750 0.978
Au 4a 0.526 0.732 0.957
Au 4a 0.823 0.258 0.759
F 4a 0.766 0.323 0.760
F 4a 0.841 0.596 0.914
F 4a 0.926 0.251 0.142
F 4a 0.804 0.921 0.604
F 4a 0.509 0.396 0.081
F 4a 0.880 0.194 0.759
F 4a 0.637 0.264 0.958
F 4a 0.969 0.290 0.847
F 4a 0.545 0.945 0.329
F 4a 0.674 0.770 0.160
F 4a 0.712 0.744 0.864
F 4a 0.583 0.321 0.571
Ba has 8 to 10 F at 2.54–3.04 Å; Au has 4 F at 1.91–1.92 Å.

The lowest states of the two searches for Ba3AuF9, in the potential:
group   atoms  Å³/atom  meV/atom
P4/m       26    17.28       0.0
P4/m       26    17.28       0.0
P4/mbm     26    17.22      13.4
P4/mbm     26    17.23      13.4
Amm2       26    17.02      16.9
Amm2       26    17.02      16.9
Pm         26    17.10      17.5
Pm         26    17.09      17.5
P-1        26    17.96      19.1
P-1        26    17.96      19.1
P-1        26    16.20      21.3
P-1        26    16.20      21.3

The lowest of them:
P4/m; a 6.273, b 6.273, c 11.419, α 90.0, β 90.0, γ 90.0
Ba 2h 0.500 0.500 0.226
Ba 2g 0.000 0.000 0.726
Ba 2f 0.000 0.500 0.500
Au 2e 0.000 0.500 0.000
F 8l 0.261 0.728 0.640
F 8l 0.121 0.324 0.120
F 1c 0.500 0.500 0.000
F 1b 0.000 0.000 0.500
Ba has 9 or 10 F at 2.56–3.14 Å; Au has 4 F at 1.92 Å.

The lowest states of the two searches for BaAuF5, in the potential:
group  atoms  Å³/atom  meV/atom
Pbcn      28    15.99       0.0
Pbcn      28    15.99       0.0
P-1       28    16.14       3.7
P-1       28    16.14       3.7
Pmmn      14    14.67       4.1
Pmmn      14    14.67       4.1
C2/m      21    14.60       7.4
Cmcm      14    16.31       7.9
Cmcm      14    16.31       7.9
P-1       14    15.98       9.1
P-1       14    15.97       9.1
P-1       28    16.27      12.8

The lowest of them:
Pbcn; a 4.429, b 7.656, c 13.200, α 90.0, β 90.0, γ 90.0
Ba 4c 0.000 0.619 0.750
Au 4a 0.000 0.000 0.000
F 8d 0.339 0.137 0.957
F 4c 0.000 0.283 0.750
F 8d 0.947 0.056 0.359
Ba has 9 F at 2.54–2.89 Å; Au has 4 F at 1.92 Å.

The lowest states of the two searches for Ba4AuF11, in the potential:
group  atoms  Å³/atom  meV/atom
P-1       64    17.78       0.0
P-1       32    17.66       0.1
P1        64    17.66       2.1
P-1       64    17.59       2.8
P1        64    17.66       3.5
P-1       64    17.59       3.6
P-1       64    16.97       6.2
P-1       64    16.90      15.4
P-1       32    16.88      16.6
P1        64    17.05      17.9
P1        64    17.61      18.6
P1        32    17.93      19.0

The lowest of them:
P-1; a 8.755, b 8.872, c 15.075, α 82.4, β 78.6, γ 88.5
Ba 2i 0.913 0.397 0.395
Ba 2i 0.735 0.199 0.196
Ba 2i 0.772 0.312 0.810
Ba 2i 0.592 0.102 0.604
Ba 2i 0.910 0.897 0.396
Ba 2i 0.723 0.699 0.188
Ba 2i 0.759 0.818 0.817
Ba 2i 0.591 0.603 0.603
Au 1c 0.000 0.500 0.000
Au 1a 0.000 0.000 0.000
Au 1e 0.500 0.500 0.000
Au 1d 0.500 0.000 0.000
F 2i 0.056 0.329 0.713
F 2i 0.802 0.464 0.083
F 2i 0.013 0.232 0.103
F 2i 0.626 0.375 0.499
F 2i 0.875 0.125 0.501
F 2i 0.867 0.072 0.916
F 2i 0.974 0.356 0.918
F 2i 0.802 0.579 0.713
F 2i 0.706 0.545 0.928
F 2i 0.696 0.432 0.291
F 2i 0.950 0.167 0.301
F 2i 0.829 0.968 0.102
F 2i 0.665 0.853 0.000
F 2i 0.625 0.874 0.498
F 2i 0.876 0.624 0.500
F 2i 0.807 0.088 0.709
F 2i 0.693 0.918 0.292
F 2i 0.556 0.330 0.708
F 2i 0.534 0.235 0.099
F 2i 0.483 0.398 0.897
F 2i 0.443 0.169 0.301
F 2i 0.434 0.926 0.128
Ba has 8 or 9 F at 2.49–3.11 Å; Au has 4 F at 1.92–1.93 Å.

The lowest states of the two searches for Ba5AuF13, in the potential:
group  atoms  Å³/atom  meV/atom
P1        38    17.90       0.0
P-1       38    17.14       2.9
P-1       38    18.30       2.9
P1        38    18.23       4.1
P21       38    17.74       4.2
P-1       38    18.96       4.4
P-1       38    17.86       5.1
P-1       38    17.73       5.8
P-1       38    17.94       6.7
P-1       38    17.79       7.3
P1        38    17.52       9.1
P1        38    18.53      10.4

The lowest of them:
P1; a 4.315, b 10.764, c 14.664, α 91.2, β 90.5, γ 92.7
Ba 0.039 0.365 0.830
Ba 0.520 0.334 0.583
Ba 0.998 0.659 0.680
Ba 0.489 0.661 0.417
Ba 0.500 0.020 0.761
Ba 0.002 0.993 0.506
Ba 0.022 0.324 0.329
Ba 0.943 0.664 0.159
Ba 0.492 0.994 0.252
Ba 0.989 0.037 0.009
Au 0.448 0.365 0.075
Au 0.494 0.705 0.918
F 0.596 0.508 0.792
F 0.498 0.594 0.592
F 0.032 0.418 0.661
F 0.012 0.244 0.498
F 0.515 0.234 0.267
F 0.572 0.768 0.796
F 0.999 0.742 0.507
F 0.998 0.909 0.681
F 0.495 0.905 0.422
F 0.511 0.084 0.588
F 0.520 0.257 0.753
F 0.002 0.119 0.840
F 0.004 0.071 0.338
F 0.981 0.577 0.323
F 0.401 0.645 0.038
F 0.518 0.420 0.419
F 0.125 0.623 0.867
F 0.807 0.458 0.030
F 0.464 0.742 0.243
F 0.859 0.782 0.976
F 0.982 0.903 0.161
F 0.462 0.955 0.925
F 0.503 0.086 0.096
F 0.444 0.473 0.182
F 0.082 0.277 0.118
F 0.439 0.270 0.963
Ba has 7 to 10 F at 2.50–3.07 Å; Au has 4 F at 1.92–1.94 Å.

The lowest states of the two searches for BaAu2F8, in the potential:
group  atoms  Å³/atom  meV/atom
I-4       22    15.93       0.0
I-4       22    15.94       0.0
P-1       22    16.19       2.4
Cc        22    16.51       6.7
Cc        22    16.52       6.7
P21       22    15.91       7.4
P1        22    16.08       9.5
P1        22    16.09       9.5
P-1       22    16.51       9.7
P1        22    16.20       9.9
P21       44    15.59      10.2
P21       44    15.56      11.4

The lowest of them:
I-4; a 9.690, b 9.690, c 7.465, α 90.0, β 90.0, γ 90.0
Ba 2c 0.000 0.500 0.250
Ba 2b 0.000 0.000 0.500
Au 8g 0.839 0.279 0.875
F 8g 0.243 0.343 0.216
F 8g 0.047 0.278 0.528
F 8g 0.606 0.601 0.712
F 8g 0.981 0.676 0.963
Ba has 8 or 12 F at 2.57–3.02 Å; Au has 4 F at 1.90–1.92 Å.
